# A shear to the peak of the stress for F1-1: Ca5Mg4H14S2

Its self-consistent runs, the preliminary ones and those for corrections included. Energies and band edges depend on the cutoff and k-points, and different programs and functionals share no zero. A gap that is reported also takes in k-points off these meshes
| Program | Functional | Cutoff (eV) | Cell | Å³/atom | k-points | Energy (eV) | Band edges on its mesh (eV) | Pressure (GPa) | Largest force (eV/Å) |
| --- | --- | --- | --- | --- | --- | --- | --- | --- | --- |
| Our DFT code | r2scan+rvv10 | 500 | Ca10Mg8H28S4 | 12.221 | 10 | −37721.19204 | 4.6508 7.8475 | −0.002 | 0.0028 |
| Our DFT code | r2scan+rvv10 | 500 | Ca10Mg8H28S4 | 12.221 | 36 | −37721.19204 | 4.7364 7.8340 | −0.002 | 0.0028 |
| Our DFT code | r2scan+rvv10 | 500 | Ca10Mg8H28S4 | 12.221 | 14 | −37721.18132 | 4.6849 7.8487 | 0.000 | 0.0014 |
| Our DFT code | r2scan+rvv10 | 500 | Ca10Mg8H28S4 | 12.343 | 14 | −37721.16056 | 4.5997 7.7655 | −0.566 | 0.0007 |
| Our DFT code | r2scan+rvv10 | 500 | Ca10Mg8H28S4 | 12.343 | 14 | −37721.16496 | 4.5861 7.7645 | −0.452 | 0.0006 |
| Our DFT code | r2scan+rvv10 | 500 | Ca10Mg8H28S4 | 12.343 | 14 | −37721.16447 | 4.5730 7.7527 | −0.472 | 0.0015 |
| Our DFT code | r2scan+rvv10 | 500 | Ca10Mg8H28S4 | 12.221 | 14 | −37721.17245 | 4.6845 7.8471 | 0.009 | 0.0007 |
| Our DFT code | r2scan+rvv10 | 500 | Ca10Mg8H28S4 | 12.221 | 14 | −37721.17559 | 4.6971 7.8498 | 0.002 | 0.0018 |
| Our DFT code | r2scan+rvv10 | 500 | Ca10Mg8H28S4 | 12.221 | 14 | −37721.18136 | 4.6848 7.8487 | 0.001 | 0.0006 |
| Our DFT code | r2scan+rvv10 | 500 | Ca10Mg8H28S4 | 12.221 | 14 | −37721.02017 | 4.6766 7.8360 | 0.038 | 0.0011 |
| Our DFT code | r2scan+rvv10 | 500 | Ca10Mg8H28S4 | 12.233 | 14 | −37721.02033 | 4.6674 7.8272 | −0.002 | 0.0011 |
| Our DFT code | r2scan+rvv10 | 500 | Ca10Mg8H28S4 | 12.248 | 14 | −37720.51895 | 4.6296 7.7766 | 0.041 | 0.0008 |
| Our DFT code | r2scan+rvv10 | 500 | Ca10Mg8H28S4 | 12.261 | 14 | −37720.51898 | 4.6176 7.7663 | 0.008 | 0.0010 |
| Our DFT code | r2scan+rvv10 | 500 | Ca10Mg8H28S4 | 12.290 | 14 | −37720.16494 | 4.3053 7.8327 | 0.097 | 0.0031 |
| Our DFT code | r2scan+rvv10 | 500 | Ca10Mg8H28S4 | 12.307 | 14 | −37720.20726 | 4.2837 7.8153 | −0.039 | 0.0108 |
| Our DFT code | r2scan+rvv10 | 500 | Ca10Mg8H28S4 | 12.299 | 14 | −37720.20687 | 4.2896 7.8226 | −0.000 | 0.0026 |
| Our DFT code | r2scan+rvv10 | 500 | Ca10Mg8H28S4 | 12.337 | 14 | −37719.37739 | 4.2420 7.7542 | 0.706 | 0.0024 |
| Our DFT code | r2scan+rvv10 | 500 | Ca10Mg8H28S4 | 12.543 | 14 | −37719.47877 | 4.0840 7.6163 | 0.109 | 0.0037 |
| Our DFT code | r2scan+rvv10 | 500 | Ca10Mg8H28S4 | 12.575 | 14 | −37719.49821 | 4.0555 7.6024 | 0.006 | 0.0079 |
| Our DFT code | r2scan+rvv10 | 500 | Ca10Mg8H28S4 | 12.579 | 14 | −37719.50266 | 4.0514 7.5999 | −0.006 | 0.0025 |
| Our DFT code | r2scan+rvv10 | 500 | Ca10Mg8H28S4 | 12.280 | 14 | −37720.51945 | 4.3141 7.8707 | −0.116 | 0.0059 |
| Our DFT code | r2scan+rvv10 | 500 | Ca10Mg8H28S4 | 12.244 | 14 | −37720.53823 | 4.3398 7.8964 | −0.022 | 0.0046 |
| Our DFT code | r2scan+rvv10 | 500 | Ca10Mg8H28S4 | 12.240 | 14 | −37720.53740 | 4.3419 7.9000 | −0.001 | 0.0074 |
| Our DFT code | r2scan+rvv10 | 500 | Ca10Mg8H28S4 | 12.438 | 14 | −37719.83922 | 4.1720 7.6890 | −0.108 | 0.0042 |
| Our DFT code | r2scan+rvv10 | 500 | Ca10Mg8H28S4 | 12.413 | 14 | −37719.83625 | 4.1912 7.7036 | −0.038 | 0.0068 |
| Our DFT code | r2scan+rvv10 | 500 | Ca10Mg8H28S4 | 12.398 | 14 | −37719.83409 | 4.2006 7.7154 | 0.030 | 0.0107 |
| Our DFT code | r2scan+rvv10 | 500 | Ca10Mg8H28S4 | 12.405 | 14 | −37719.83511 | 4.1967 7.7103 | 0.001 | 0.0083 |
| Our DFT code | r2scan+rvv10 | 500 | Ca10Mg8H28S4 | 12.352 | 14 | −37720.02388 | 4.2455 7.7608 | −0.045 | 0.0024 |
| Our DFT code | r2scan+rvv10 | 500 | Ca10Mg8H28S4 | 12.341 | 14 | −37720.02262 | 4.2521 7.7693 | 0.006 | 0.0067 |
| Our DFT code | r2scan+rvv10 | 500 | Ca10Mg8H28S4 | 12.491 | 14 | −37719.66152 | 4.1137 7.6576 | 0.046 | 0.0025 |
| Our DFT code | r2scan+rvv10 | 500 | Ca10Mg8H28S4 | 12.503 | 14 | −37719.66172 | 4.1060 7.6489 | −0.005 | 0.0042 |
